# The study of a defect in HSE06 for F1-1: Na5Zn3CuSi3Se3Cl18

Its self-consistent runs, the preliminary ones and those for corrections included. Energies and band edges depend on the cutoff and k-points, and different programs and functionals share no zero. A gap that is reported also takes in k-points off these meshes
| Program | Functional | Cutoff (eV) | Cell | Å³/atom | k-points | Energy (eV) | Band edges on its mesh (eV) | Pressure (GPa) | Largest force (eV/Å) |
| --- | --- | --- | --- | --- | --- | --- | --- | --- | --- |
| Our DFT code | r2scan+rvv10 | 500 | Na5Cu1Zn3Si3Se3Cl18 | 25.262 | 10 | −61929.11468 | 3.2318 6.2224 | 0.059 | 0.0391 |
| Our DFT code | r2scan+rvv10 | 500 | Na5Cu1Zn3Si3Se3Cl18 | 25.351 | 10 | −61929.11719 | 3.2088 6.1906 | −0.000 | 0.0041 |
| Our DFT code | r2scan+rvv10 | 500 | Na5Cu1Zn3Si3Se3Cl18 | 25.351 | 30 | −61929.11730 | 3.2088 6.1906 | −0.000 | 0.0041 |
| Our DFT code | r2scan (the frozen core as stored) | 500 | Na5Cu1Zn3Si3Se3Cl18 | 25.351 | 10 | −61952.94587 | 3.2239 6.2505 | 0.576 | 0.0611 |
| Our DFT code | r2scan (the frozen core as stored) | 500 | Na5Cu1Zn3Si3Se3Cl18 | 25.351 | 30 | −61952.94597 | 3.2239 6.2504 | 0.576 | 0.0611 |
| Our DFT code | r2scan (the frozen core as stored) | 500 | Na5Cu1Zn3Si3Se3Cl18 | 25.351 | 30 | −61952.94597 | 3.2239 6.2504 |  |  |
| Our DFT code | hse06 (the frozen core as stored) | 500 | Na5Cu1Zn3Si3Se3Cl18 | 25.351 | 4 | −61819.35087 | 2.3263 6.4531 |  |  |
| Our DFT code | r2scan (the frozen core as stored) | 500 | Na5Cu1Zn3Si3Se3Cl18 | 25.351 | 16 | −61952.94599 | 3.2221 6.2504 | 0.576 | 0.0611 |
| VASP | r2scan | 330 | Na5Cu1Zn3Si3Se3Cl18 | 25.351 | 16 | −279.72213 |  | 0.456 | 0.0925 |
| VASP | r2scan+rvv10 | 330 | Na5Cu1Zn3Si3Se3Cl18 | 25.351 | 16 | −272.18689 |  | −0.126 | 0.0659 |
| Our DFT code | r2scan | 500 | Na5Cu1Zn3Si3Se3Cl18 | 25.351 | 10 | −61952.96881 | 3.2285 6.2604 | 0.616 | 0.0455 |
| Our DFT code | r2scan | 500 | Na5Cu1Zn3Si3Se3Cl18 | 25.351 | 30 | −61952.96891 | 3.2285 6.2604 | 0.616 | 0.0454 |
| Our DFT code | r2scan | 500 | Na5Cu1Zn3Si3Se3Cl18 | 25.351 | 10 | −61952.96881 | 3.2285 6.2604 |  |  |

Its other runs
| Program | Run | Functional | Cutoff or basis | Atoms | k-mesh | Charge | Energy (eV) | Levels round the gap (eV) |
| --- | --- | --- | --- | --- | --- | --- | --- | --- |
| VASP | supercell | pbesol | 300 eV | 66 | one point |  | −240.49133 | 1.307 1.312 4.285 4.457 |
| VASP | supercell | pbesol | 300 eV | 65 | one point | -1 | −234.92309 | 1.141 1.167 4.140 4.354 |
| VASP | supercell | pbesol | 300 eV | 65 | one point | -1 | −234.75966 | 1.201 1.318 4.173 4.334 |
| VASP | supercell | pbesol | 300 eV | 65 | one point | -1 | −234.64923 | 1.159 1.185 4.154 4.313 |
| VASP | supercell | pbesol | 300 eV | 65 | one point | +1 | −236.25683 | 0.301 0.376 0.445 4.096 |
| VASP | supercell | pbesol | 300 eV | 65 | one point | +1 | −236.25274 | 0.300 0.368 0.445 4.085 |
| VASP | supercell | pbesol | 300 eV | 65 | one point | +1 | −236.21407 | 0.326 0.366 0.391 4.016 |
| VASP | supercell | pbesol | 300 eV | 65 | one point |  | −235.81411 | 0.393 0.420 4.077 4.269; 0.384 0.689 0.705 4.089 |
| VASP | supercell | pbesol | 300 eV | 65 | one point |  | −235.79305 | 0.367 0.415 4.110 4.287; 0.436 0.612 0.689 4.121 |
| VASP | supercell | r2scan+rvv10 | 330 eV | 66 | one point |  | −544.39626 | 1.207 1.211 4.538 4.690 |
| VASP | supercell | r2scan+rvv10 | 330 eV | 65 | one point | -1 | −536.76686 | 1.050 1.071 4.392 4.609 |
| VASP | supercell distorted for a carrier | pbesol | 300 eV | 65 | one point | -1 | −234.64374 | 1.355 1.736 4.210 4.397 |
| VASP | supercell distorted for a carrier | pbesol | 300 eV | 65 | one point | -1 | −234.64763 | 1.339 1.711 4.121 4.367 |
| VASP | supercell distorted for a carrier | pbesol | 300 eV | 65 | one point | -1 | −234.65105 | 1.347 1.704 4.128 4.372 |
| VASP | supercell distorted for a carrier | pbesol | 300 eV | 65 | one point | -1 | −234.62910 | 1.352 1.752 4.213 4.393 |
| VASP | supercell distorted for a carrier | pbesol | 300 eV | 65 | one point | -1 | −234.64020 | 1.353 1.715 4.132 4.372 |
| VASP | supercell distorted for a carrier | r2scan+rvv10 | 330 eV | 65 | one point | -1 | −536.47625 | 1.306 1.644 4.477 4.659 |
| VASP | supercell | pbesol | 300 eV | 65 | one point | -1 | −234.92422 | 1.149 1.177 4.149 4.356 |
| VASP | supercell | hse06 | 330 eV | 65 | one point | -1 | −269.37006 | 0.135 0.156 4.684 4.919 |
| VASP | supercell | hse06 | 330 eV | 66 | one point |  | −274.90135 | 0.284 0.287 4.823 5.006 |
| VASP | supercell | hse06 | 330 eV | 65 | one point |  | −269.82213 | 0.086 0.191 4.543 4.821; 0.090 0.195 0.662 4.567 |
